# Phonon polaritons: RbXeF3, polymorph S11

The nominal charges in RbXeF3 are Rb +1, Xe +2 and F -1.

Settings, polymorph S11 of RbXeF3
Our DFT code, 500 eV, 0 K, no spin or spin–orbit coupling; structure and forces: r²SCAN+rVV10; field response: r²SCAN
not calculated: line widths, free carriers

Widest hyperbolic ranges of the undamped permittivity (a weak mode's narrow break can end one,
  so the unbroken band may be wider), polymorph S11 of RbXeF3
cm⁻¹     µm
471–562  17.8–21.2
173–208  48.0–57.7
224–252  39.7–44.6

Surface polaritons: where the undamped ε rises through −1 at the top of its widest band under −1, from the diagonal entries only
x: 502 cm⁻¹ (of its highest band: 502)
y: 519 cm⁻¹ (of its highest band: 519)
z: 225 cm⁻¹ (of its highest band: 241)
a break under 0.5 cm⁻¹ doesn't end a band here, and crossings within 1 cm⁻¹ of a mode count only as the end of the widest
